# The melt: density, structure, diffusion, conductivity and viscosity: ZnFeNiI6, polymorph F2

The nominal charges in ZnFeNiI6 are Zn +2, Fe +2, Ni +2 and I -1.

Molten ZnFeNiI6 at zero pressure in the learned potential (216 atoms, classical nuclei, 20 ps for the density and 50 ps for the rest); ± is from blocks of the runs, and the density's is doubled for their correlation
T (K)  density (g/cm³)  viscosity (mPa s)  σ, nominal ions independent (S/cm)  σ, all together (S/cm)
1230   3.246 ± 0.070    0.59 ± 0.12        3.41 ± 0.16                         0.86 ± 0.14

Each run's volume; one that boiled, drifted steadily by over 6%, or is hotter than one that swelled is left out of the other blocks
T (K)  over the crystal's at rest  drift in the run (%)  kept
1230   1.63 ± 0.04                 4.9                   yes
1400   1.96 ± 0.13                 17.8                  no
1580   1.86 ± 0.11                 14.6                  no

Diffusion in the melt (10⁻⁵ cm²/s), not corrected for the small box, which lowers it; ± is from resampling the atoms
element  1230 K
Fe       6.16 ± 0.76
Ni       6.54 ± 0.74
Zn       5.49 ± 0.63
I        6.00 ± 0.30

First neighbours in the melt at 1230 K, to the nearest bin of 0.05 Å, for pairs with a first shell or a smoothed g(r) of 1.5 or more; a shell is doubtful if g(r) has an earlier minimum, if it ends within 0.3 Å of the range gathered, or if a hotter run lacks it or has its peak over 0.2 Å away
pair   peak (Å)  its g  counted to (Å)  second round the first  first round the second  shell
Fe–Fe  3.38      1.6    5.20            0.93                    0.93                    clear
Fe–Ni  2.68      1.7    4.80            0.97                    0.97                    clear
Fe–Zn  3.62      1.4    5.35            0.96                    0.96                    clear
Fe–I   2.58      7.6    3.55            3.96                    0.66                    clear
Ni–Ni  2.48      2.6    4.60            0.95                    0.95                    doubtful: 0.65 and 0.65 to an earlier minimum at 3.95 Å
Ni–Zn  3.48      1.5    5.65            1.20                    1.20                    clear
Ni–I   2.58      7.5    3.55            3.88                    0.65                    clear
Zn–Zn  3.68      1.4    5.45            1.12                    1.12                    clear
Zn–I   2.53      7.1    3.65            3.69                    0.62                    clear
I–I    4.12      2.2    5.80            9.95                    9.95                    doubtful

Bonds between elements that were given negative nominal charges; all runs began from one melt made at 1513 K, where any beyond the crystal's may have formed
T (K)            pair  within (Å)  in the box
crystal at rest  I–I   3.15        0.0
1230             I–I   3.15        1.4

Wall time and hardware
Molecular dynamics of the melt at three temperatures in the learned potential, 216 atoms, 87405 configurations: 105 s on one NVIDIA H100
